# Searches of neighbouring compositions: Sc2SnI8

DFT here is VASP in r²SCAN+rVV10. “The potential” is a learned interatomic potential.

SnI2, as DFT relaxed it:
C2/m; a 14.250, b 4.458, c 10.918, α 90.0, β 92.2, γ 90.0
Sn 2c 0.000 0.000 0.500
Sn 4i 0.767 0.500 0.807
I 4i 0.579 0.500 0.230
I 4i 0.860 0.500 0.061
I 4i 0.853 0.500 0.423
Sn has 5 or 6 I at 3.03–3.24 Å.

The relaxation of SnI2 on the coarser k-mesh, printed by the script:
step   energy/eV  volume/Å³  force/(eV/Å)  pressure/GPa  cycles
   1  -223.65498    333.795         0.094         1.021      11
   2  -223.67983    340.514        0.0956         0.581      13
   3  -223.69256    346.491        0.0147         0.017      11

VASP's OSZICAR for SnI2, on the final 6×3×2 k-mesh:
       N       E                     dE             d eps       ncg     rms          rms(c)
DAV:   1    -0.223658002236E+03   -0.22366E+03   -0.24941E+00  3384   0.117E+01    0.318E+00
DAV:   2    -0.223681911669E+03   -0.23909E-01   -0.21522E-01  3464   0.426E+00    0.207E+00
DAV:   3    -0.223690955836E+03   -0.90442E-02   -0.42232E-02  3352   0.185E+00    0.556E-01
DAV:   4    -0.223692649790E+03   -0.16940E-02   -0.11666E-02  3584   0.639E-01    0.231E-01
DAV:   5    -0.223692522660E+03    0.12713E-03   -0.35743E-04  3216   0.190E-01    0.198E-01
DAV:   6    -0.223692275103E+03    0.24756E-03   -0.32423E-04  3336   0.151E-01    0.539E-02
DAV:   7    -0.223692125789E+03    0.14931E-03   -0.14730E-04  3440   0.656E-02    0.471E-02
DAV:   8    -0.223692066518E+03    0.59271E-04   -0.87587E-06  1992   0.376E-02    0.126E-02
DAV:   9    -0.223691991680E+03    0.74838E-04   -0.17820E-05  2560   0.428E-02    0.180E-02
DAV:  10    -0.223691986560E+03    0.51198E-05   -0.14540E-06  1440   0.214E-02    0.952E-03
DAV:  11    -0.223691985022E+03    0.15381E-05   -0.97245E-07  1440   0.291E-02
   1 F= -.22369199E+03 E0= -.22369199E+03  d E =-.407371E-14

ScSnI7, as DFT relaxed it:
P1; a 7.285, b 7.286, c 17.506, α 93.9, β 94.0, γ 120.0
Sc 0.908 0.157 0.121
Sc 0.574 0.490 0.121
Sn 0.357 0.939 0.472
Sn 0.786 0.707 0.767
I 0.923 0.855 0.216
I 0.805 0.073 0.819
I 0.561 0.793 0.025
I 0.686 0.923 0.417
I 0.622 0.205 0.217
I 0.412 0.990 0.626
I 0.147 0.724 0.825
I 0.336 0.265 0.418
I 0.210 0.144 0.025
I 0.995 0.574 0.418
I 0.744 0.654 0.613
I 0.858 0.441 0.025
I 0.451 0.379 0.819
I 0.272 0.506 0.217
Sc has 6 I at 2.89 Å; Sn has 4 I at 2.67–2.69 Å.

The relaxation of ScSnI7 on the coarser k-mesh, printed by the script:
step   energy/eV  volume/Å³  force/(eV/Å)  pressure/GPa  cycles
   1  -431.77712    776.833        0.2228         0.714      17
   2  -431.79342    792.471        0.2257         0.497      12
   3  -431.81887    797.384        0.0108        -0.005      13

VASP's OSZICAR for ScSnI7, on the final 4×4×2 k-mesh:
       N       E                     dE             d eps       ncg     rms          rms(c)
DAV:   1    -0.431971929180E+03   -0.43197E+03   -0.41613E+00  7216   0.157E+01    0.443E+00
DAV:   2    -0.431821379467E+03    0.15055E+00   -0.78219E-01  7468   0.704E+00    0.300E+00
DAV:   3    -0.431830108543E+03   -0.87291E-02   -0.92928E-02  6616   0.189E+00    0.195E+00
DAV:   4    -0.431826910700E+03    0.31978E-02   -0.22450E-02  7604   0.114E+00    0.248E-01
DAV:   5    -0.431827614186E+03   -0.70349E-03   -0.16989E-02  7128   0.587E-01    0.386E-01
DAV:   6    -0.431827613732E+03    0.45429E-06   -0.13881E-03  6380   0.229E-01    0.380E-01
DAV:   7    -0.431827554917E+03    0.58815E-04   -0.10470E-04  6598   0.717E-02    0.328E-01
DAV:   8    -0.431827268056E+03    0.28686E-03   -0.10923E-03  6794   0.204E-01    0.253E-01
DAV:   9    -0.431827218908E+03    0.49149E-04   -0.12882E-04  6606   0.867E-02    0.216E-01
DAV:  10    -0.431827208221E+03    0.10686E-04   -0.14374E-04  6668   0.609E-02    0.767E-02
DAV:  11    -0.431827210508E+03   -0.22867E-05   -0.73715E-06  3560   0.334E-02
   1 F= -.43182721E+03 E0= -.43182721E+03  d E =-.854270E-45

ScSn3I9, as DFT relaxed it:
P1; a 8.683, b 11.506, c 11.518, α 70.6, β 81.0, γ 81.0
Sc 0.327 0.338 0.329
Sc 0.649 0.662 0.677
Sn 0.971 0.015 0.003
Sn 0.984 0.674 0.332
Sn 0.316 0.004 0.674
Sn 0.330 0.663 0.005
Sn 0.965 0.333 0.684
Sn 0.652 0.019 0.321
I 0.090 0.172 0.483
I 0.394 0.181 0.175
I 0.084 0.481 0.172
I 0.593 0.825 0.831
I 0.892 0.820 0.521
I 0.887 0.515 0.830
I 0.559 0.494 0.183
I 0.244 0.495 0.488
I 0.563 0.197 0.489
I 0.707 0.511 0.516
I 0.414 0.511 0.827
I 0.411 0.818 0.520
I 0.236 0.183 0.844
I 0.897 0.180 0.169
I 0.233 0.841 0.187
I 0.068 0.837 0.825
I 0.718 0.836 0.162
I 0.722 0.167 0.833
Sc has 6 I at 2.86–2.97 Å; Sn has 6 I at 2.99–3.39 Å.

The relaxation of ScSn3I9 on the coarser k-mesh, printed by the script:
step   energy/eV  volume/Å³  force/(eV/Å)  pressure/GPa  cycles
   1  -631.71667   1028.518        0.1074         0.808      14
   2  -631.76786   1049.222        0.1052         0.496      11
   3  -631.80244   1065.525        0.0157        -0.009      10

VASP's OSZICAR for ScSn3I9, on the final 3×2×2 k-mesh:
       N       E                     dE             d eps       ncg     rms          rms(c)
DAV:   1    -0.631779453284E+03   -0.63178E+03   -0.58626E+00  4000   0.123E+01    0.451E+00
DAV:   2    -0.631809128647E+03   -0.29675E-01   -0.69044E-01  4736   0.583E+00    0.303E+00
DAV:   3    -0.631833183840E+03   -0.24055E-01   -0.17134E-01  4736   0.297E+00    0.890E-01
DAV:   4    -0.631835647507E+03   -0.24637E-02   -0.28194E-02  4736   0.147E+00    0.447E-01
DAV:   5    -0.631835057547E+03    0.58996E-03   -0.39497E-03  4736   0.463E-01    0.310E-01
DAV:   6    -0.631834430660E+03    0.62689E-03   -0.10678E-03  4536   0.254E-01    0.969E-02
DAV:   7    -0.631834292264E+03    0.13840E-03   -0.44861E-04  3944   0.117E-01    0.525E-02
DAV:   8    -0.631834269561E+03    0.22704E-04   -0.19391E-05  2240   0.656E-02    0.458E-02
DAV:   9    -0.631834164674E+03    0.10489E-03   -0.16891E-05  2272   0.416E-02    0.178E-02
DAV:  10    -0.631834077261E+03    0.87412E-04   -0.11536E-05  2200   0.391E-02    0.838E-03
DAV:  11    -0.631834085064E+03   -0.78024E-05   -0.42236E-06  2048   0.341E-02    0.429E-03
DAV:  12    -0.631834082700E+03    0.23635E-05   -0.28455E-06  2048   0.304E-02
   1 F= -.63183408E+03 E0= -.63183408E+03  d E =-.288051E-47

ScSn4I11, as DFT relaxed it:
P1; a 7.394, b 8.855, c 20.399, α 96.2, β 93.3, γ 107.4
Sc 0.578 0.457 0.776
Sc 0.902 0.632 0.160
Sn 0.038 0.473 0.391
Sn 0.759 0.801 0.968
Sn 0.006 0.768 0.600
Sn 0.911 0.135 0.163
Sn 0.032 0.972 0.390
Sn 0.580 0.956 0.776
Sn 0.746 0.294 0.970
Sn 0.010 0.270 0.601
I 0.173 0.479 0.201
I 0.301 0.611 0.738
I 0.247 0.562 0.536
I 0.870 0.767 0.813
I 0.323 0.288 0.371
I 0.776 0.676 0.474
I 0.446 0.952 0.928
I 0.611 0.318 0.111
I 0.747 0.627 0.281
I 0.054 0.139 0.002
I 0.688 0.447 0.643
I 0.177 0.940 0.197
I 0.295 0.145 0.742
I 0.243 0.062 0.538
I 0.864 0.312 0.817
I 0.326 0.794 0.375
I 0.779 0.184 0.475
I 0.449 0.464 0.908
I 0.618 0.776 0.107
I 0.744 0.122 0.288
I 0.049 0.628 0.026
I 0.696 0.950 0.635
Sc has 6 I at 2.78–3.00 Å; Sn has 5 to 7 I at 2.88–3.65 Å.

The relaxation of ScSn4I11 on the coarser k-mesh, printed by the script:
step   energy/eV  volume/Å³  force/(eV/Å)  pressure/GPa  cycles
   1  -780.71154   1216.177        0.1222         0.894      16
   2   -780.7809   1240.654        0.1316          0.54      13
   3  -780.82312   1261.065         0.016        -0.012      11

VASP's OSZICAR for ScSn4I11, on the final 4×3×1 k-mesh:
       N       E                     dE             d eps       ncg     rms          rms(c)
DAV:   1    -0.781552764065E+03   -0.78155E+03   -0.81500E+00  4544   0.196E+01    0.610E+00
DAV:   2    -0.780800660347E+03    0.75210E+00   -0.16407E+00  4808   0.101E+01    0.334E+00
DAV:   3    -0.780866920097E+03   -0.66260E-01   -0.39640E-01  5152   0.317E+00    0.240E+00
DAV:   4    -0.780887474042E+03   -0.20554E-01   -0.84201E-02  5120   0.211E+00    0.533E-01
DAV:   5    -0.780881004157E+03    0.64699E-02   -0.24344E-02  5040   0.131E+00    0.318E-01
DAV:   6    -0.780881161247E+03   -0.15709E-03   -0.45119E-03  4680   0.342E-01    0.388E-01
DAV:   7    -0.780881106654E+03    0.54594E-04   -0.32030E-04  4288   0.184E-01    0.448E-01
DAV:   8    -0.780880147691E+03    0.95896E-03   -0.94039E-04  4648   0.217E-01    0.166E-01
DAV:   9    -0.780879534678E+03    0.61301E-03   -0.27218E-03  4680   0.309E-01    0.550E-01
DAV:  10    -0.780879591481E+03   -0.56803E-04   -0.57460E-04  4280   0.165E-01    0.503E-01
DAV:  11    -0.780879580732E+03    0.10749E-04   -0.12469E-05  2216   0.548E-02    0.443E-01
DAV:  12    -0.780879865602E+03   -0.28487E-03   -0.16018E-03  4568   0.256E-01    0.191E-01
DAV:  13    -0.780879765376E+03    0.10023E-03   -0.36049E-04  4240   0.132E-01    0.127E-01
DAV:  14    -0.780879735769E+03    0.29608E-04   -0.72341E-06  2160   0.412E-02    0.815E-02
DAV:  15    -0.780879689509E+03    0.46260E-04   -0.30275E-05  2344   0.457E-02    0.135E-02
DAV:  16    -0.780879691612E+03   -0.21033E-05   -0.12566E-04  3000   0.561E-02    0.339E-02
DAV:  17    -0.780879692419E+03   -0.80712E-06   -0.68392E-06  1968   0.399E-02
   1 F= -.78087969E+03 E0= -.78087969E+03  d E =-.118158E-32

SnI4, as DFT relaxed it:
Pa-3; a 12.317, b 12.317, c 12.317, α 90.0, β 90.0, γ 90.0
Sn 8c 0.128 0.128 0.128
I 8c 0.254 0.254 0.254
I 24d 0.007 0.999 0.256
Sn has 4 I at 2.68–2.69 Å.

The relaxation of SnI4 on the coarser k-mesh, printed by the script:
step   energy/eV  volume/Å³  force/(eV/Å)  pressure/GPa  cycles
   1  -988.84464   2032.424        0.3571        -0.691      11
   2  -988.94583   1992.046        0.3571        -0.619      10
   3  -989.12237    1921.55        0.2049        -0.353      12
   4  -989.17666   1852.738        0.0064         0.046      11
   5  -989.18151    1868.68        0.0061        -0.003      11

VASP's OSZICAR for SnI4, on the final 2×2×2 k-mesh:
       N       E                     dE             d eps       ncg     rms          rms(c)
DAV:   1    -0.989531373979E+03   -0.98953E+03   -0.88476E+00  2328   0.123E+01    0.624E+00
DAV:   2    -0.989599927681E+03   -0.68554E-01   -0.11480E+00  3440   0.392E+00    0.450E+00
DAV:   3    -0.989607765629E+03   -0.78379E-02   -0.10331E-01  3328   0.113E+00    0.627E-01
DAV:   4    -0.989608747699E+03   -0.98207E-03   -0.15165E-02  3192   0.531E-01    0.546E-01
DAV:   5    -0.989608721966E+03    0.25734E-04   -0.68343E-04  2464   0.127E-01    0.507E-01
DAV:   6    -0.989608268604E+03    0.45336E-03   -0.57061E-04  2480   0.145E-01    0.264E-01
DAV:   7    -0.989607564739E+03    0.70386E-03   -0.39980E-04  2192   0.753E-02    0.101E-01
DAV:   8    -0.989607596278E+03   -0.31540E-04   -0.39465E-05  1152   0.556E-02    0.788E-02
DAV:   9    -0.989607598604E+03   -0.23260E-05   -0.93095E-06  1056   0.375E-02
   1 F= -.98960760E+03 E0= -.98960760E+03  d E =-.303319E-18

Sn, as DFT relaxed it:
Fd-3m (origin choice 1); a 6.544, b 6.544, c 6.544, α 90.0, β 90.0, γ 90.0
Sn 8a 0.500 0.000 0.500
Sn has 4 neighbours at 2.83 Å.

The relaxation of Sn on the coarser k-mesh, printed by the script:
step  energy/eV  volume/Å³  force/(eV/Å)  pressure/GPa  cycles
   1  -48.57804     71.139             0        -0.654      14
   2  -48.58011     69.725             0         0.218      12
   3  -48.58028     70.062             0         0.001      14

VASP's OSZICAR for Sn, on the final 9×9×9 k-mesh:
       N       E                     dE             d eps       ncg     rms          rms(c)
DAV:   1    -0.485970211314E+02   -0.48597E+02   -0.60300E-01  2976   0.164E+01    0.584E-01
DAV:   2    -0.486042666966E+02   -0.72456E-02   -0.38818E-02  3168   0.290E+00    0.401E-01
DAV:   3    -0.486097991851E+02   -0.55325E-02   -0.14732E-02  2928   0.149E+00    0.181E-01
DAV:   4    -0.486102419720E+02   -0.44279E-03   -0.28128E-03  2960   0.611E-01    0.309E-02
DAV:   5    -0.486102638534E+02   -0.21881E-04   -0.28416E-04  3456   0.176E-01    0.381E-02
DAV:   6    -0.486102612181E+02    0.26353E-05   -0.11530E-06  2976   0.160E-02    0.360E-02
DAV:   7    -0.486102214446E+02    0.39773E-04   -0.11948E-05  2960   0.109E-01    0.552E-03
DAV:   8    -0.486102307682E+02   -0.93236E-05   -0.28069E-06  3120   0.652E-02    0.463E-03
DAV:   9    -0.486102284939E+02    0.22743E-05   -0.89901E-08  2064   0.985E-03    0.262E-03
DAV:  10    -0.486102291471E+02   -0.65319E-06   -0.61877E-08  1952   0.871E-03    0.159E-03
DAV:  11    -0.486102281164E+02    0.10307E-05   -0.21577E-08  1872   0.566E-03    0.164E-04
DAV:  12    -0.486102280390E+02    0.77396E-07   -0.12748E-08  1824   0.137E-03
   1 F= -.48610228E+02 E0= -.48609965E+02  d E =-.526830E-03

ScI4, as DFT relaxed it:
P-1; a 7.353, b 7.598, c 8.043, α 106.1, β 95.1, γ 90.6
Sc 2i 0.758 0.600 0.607
I 2i 0.920 0.250 0.496
I 2i 0.546 0.589 0.293
I 2i 0.675 0.944 0.806
I 2i 0.918 0.659 0.969
Sc has 6 I at 2.77–2.95 Å; I–I contacts of 2.87 Å.

The relaxation of ScI4 on the coarser k-mesh, printed by the script:
step   energy/eV  volume/Å³  force/(eV/Å)  pressure/GPa  cycles
   1  -232.63195     504.83        0.0845        -0.311      14
   2  -232.65741    494.785        0.0875        -0.235      12
   3  -232.69998    478.019        0.0743        -0.129      13
   4  -232.73251    460.782        0.0687         0.013      12
   5  -232.74929    446.283        0.0685         0.137      12
   6   -232.7609    437.219        0.0733         0.193      12
   7  -232.77334    429.777         0.096         0.267      13
   8  -232.78361    422.981        0.1365          0.35      13
   9  -232.79379    421.626        0.1405         0.201      12
  10  -232.80724    427.956        0.0978        -0.054      10
  11  -232.81922    428.895        0.0861        -0.068      11
  12  -232.82187    431.924         0.069        -0.144      11
  13  -232.82699    431.037        0.0306        -0.068      11
  14  -232.82733     428.39         0.036          0.03      10
  15  -232.82816    429.633        0.0082        -0.007      11

VASP's OSZICAR for ScI4, on the final 3×3×3 k-mesh:
       N       E                     dE             d eps       ncg     rms          rms(c)
DAV:   1    -0.232842568229E+03   -0.23284E+03   -0.24777E+00  2416   0.918E+00    0.305E+00
DAV:   2    -0.232831584366E+03    0.10984E-01   -0.94288E-02  2176   0.151E+00    0.213E+00
DAV:   3    -0.232827362183E+03    0.42222E-02   -0.46577E-02  2592   0.121E+00    0.548E-01
DAV:   4    -0.232828007053E+03   -0.64487E-03   -0.78492E-03  2544   0.385E-01    0.306E-01
DAV:   5    -0.232827948773E+03    0.58279E-04   -0.31912E-04  2496   0.106E-01    0.266E-01
DAV:   6    -0.232827902421E+03    0.46352E-04   -0.21027E-04  2336   0.635E-02    0.563E-02
DAV:   7    -0.232827911648E+03   -0.92262E-05   -0.67661E-05  2304   0.368E-02    0.516E-02
DAV:   8    -0.232827910568E+03    0.10792E-05   -0.35703E-06  1168   0.175E-02
   1 F= -.23282791E+03 E0= -.23282791E+03  d E =-.634838E-19

The lowest states of the two searches for SnI2, in the potential:
group  atoms  Å³/atom  meV/atom
C2/m       9    37.09       0.0
C2/m       9    37.08       0.0
C2/c      12    37.95       0.9
C2/c      12    37.94       0.9
Pnma      12    37.04       1.0
Pnma      12    37.05       1.0
P-3m1      3    39.37       2.1
P-3m1      3    39.37       2.1
C2/m      12    37.88       2.1
C2        12    37.90       2.2
P63mc      6    39.47       2.2
P63mc      6    39.48       2.2

The lowest of them:
C2/m; a 14.039, b 4.406, c 10.803, α 90.0, β 92.5, γ 90.0
Sn 2c 0.000 0.000 0.500
Sn 4i 0.766 0.500 0.807
I 4i 0.578 0.500 0.230
I 4i 0.861 0.500 0.061
I 4i 0.851 0.500 0.422
Sn has 5 or 6 I at 3.00–3.21 Å.

The lowest states of the two searches for ScI3, in the potential:
group  atoms  Å³/atom  meV/atom
R-3        8    37.19       0.0
R-3        8    37.18       0.0
P-31c     16    37.20       0.0
P-31c     16    37.20       0.0
P-1       24    37.30       0.7
P1        24    37.30       0.7
P312      24    37.23       0.9
P312      24    37.23       0.9
P1        24    37.31       1.0
P1        24    37.32       1.0
P1        24    37.40       1.3
P1        24    37.40       1.3

The lowest of them:
R-3; a 7.127, b 7.127, c 20.293, α 90.0, β 90.0, γ 120.0
Sc 6c 0.333 0.667 0.500
I 18f 0.345 0.999 0.418
Sc has 6 I at 2.87 Å.

The lowest states of the two searches for Sc3SnI11, in the potential:
group  atoms  Å³/atom  meV/atom
P1        60    39.79       0.0
P-1       30    39.43       1.4
P-1       30    40.22       3.4
P-1       30    39.97       4.6
P1        60    39.98       4.9
P1        60    40.33       6.0
Cm        15    37.29      18.3
Pc        30    37.77      19.1
Cm        15    37.72      19.3
P1        30    37.75      21.7
P1        30    37.37      22.9
P1        30    41.02      25.4

The lowest of them:
P1; a 14.162, b 14.281, c 14.297, α 71.1, β 78.2, γ 60.9
Sc 0.082 0.226 0.360
Sc 0.592 0.978 0.592
Sc 0.414 0.056 0.358
Sc 0.919 0.311 0.113
Sc 0.587 0.481 0.115
Sc 0.409 0.559 0.881
Sc 0.086 0.222 0.859
Sc 0.580 0.981 0.093
Sc 0.418 0.056 0.851
Sc 0.915 0.314 0.614
Sc 0.583 0.480 0.622
Sc 0.421 0.555 0.380
Sn 0.938 0.818 0.596
Sn 0.063 0.719 0.877
Sn 0.848 0.926 0.186
Sn 0.153 0.610 0.288
I 0.240 0.019 0.475
I 0.579 0.859 0.972
I 0.913 0.939 0.734
I 0.759 0.769 0.695
I 0.051 0.806 0.086
I 0.429 0.930 0.728
I 0.256 0.261 0.242
I 0.920 0.183 0.993
I 0.750 0.029 0.468
I 0.572 0.107 0.221
I 0.420 0.177 0.977
I 0.251 0.508 0.005
I 0.579 0.363 0.992
I 0.070 0.108 0.237
I 0.745 0.276 0.231
I 0.087 0.345 0.983
I 0.429 0.429 0.252
I 0.243 0.768 0.778
I 0.932 0.429 0.235
I 0.762 0.518 0.998
I 0.573 0.607 0.745
I 0.423 0.677 0.003
I 0.245 0.015 0.970
I 0.578 0.859 0.470
I 0.950 0.729 0.389
I 0.750 0.781 0.202
I 0.088 0.597 0.739
I 0.419 0.934 0.230
I 0.258 0.259 0.738
I 0.914 0.191 0.490
I 0.749 0.030 0.983
I 0.584 0.099 0.722
I 0.422 0.174 0.481
I 0.253 0.506 0.491
I 0.581 0.360 0.496
I 0.071 0.111 0.733
I 0.743 0.277 0.735
I 0.081 0.353 0.480
I 0.418 0.437 0.751
I 0.250 0.756 0.272
I 0.930 0.425 0.740
I 0.756 0.521 0.503
I 0.582 0.602 0.243
I 0.423 0.678 0.501
Sc has 6 I at 2.80–2.91 Å; Sn has 4 I at 2.90–3.29 Å.

The lowest states of the two searches for Sc5Sn2I19, in the potential:
group  atoms  Å³/atom  meV/atom
P1        52    38.57       0.0
P1        52    38.85       0.8
P1        52    38.69       1.2
P1        52    38.60       3.0
P1        52    38.91       3.2
P1        52    38.68       3.3
P1        52    41.21       9.7
P1        52    40.30      11.4
P1        52    40.56      11.8
P1        52    40.48      12.6
P1        52    40.38      15.1
P1        52    40.35      15.7

The lowest of them:
P1; a 11.091, b 13.252, c 14.698, α 78.6, β 71.6, γ 89.7
Sc 0.240 0.208 0.692
Sc 0.862 0.106 0.731
Sc 0.696 0.616 0.096
Sc 0.385 0.672 0.333
Sc 0.622 0.319 0.660
Sc 0.845 0.102 0.227
Sc 0.137 0.892 0.277
Sc 0.970 0.416 0.151
Sc 0.746 0.783 0.806
Sc 0.255 0.211 0.209
Sn 0.744 0.790 0.324
Sn 0.302 0.380 0.896
Sn 0.171 0.876 0.798
Sn 0.096 0.710 0.594
I 0.804 0.437 0.031
I 0.853 0.589 0.226
I 0.136 0.385 0.761
I 0.528 0.652 0.465
I 0.451 0.329 0.544
I 0.189 0.543 0.481
I 0.806 0.445 0.518
I 0.524 0.492 0.745
I 0.486 0.500 0.250
I 0.030 0.087 0.853
I 0.980 0.928 0.150
I 0.935 0.772 0.435
I 0.074 0.223 0.576
I 0.589 0.799 0.172
I 0.402 0.181 0.817
I 0.755 0.278 0.805
I 0.229 0.714 0.206
I 0.302 0.865 0.396
I 0.717 0.131 0.601
I 0.161 0.548 0.006
I 0.265 0.686 0.713
I 0.770 0.281 0.304
I 0.890 0.754 0.953
I 0.071 0.231 0.081
I 0.554 0.648 0.965
I 0.445 0.328 0.052
I 0.120 0.383 0.279
I 0.867 0.602 0.747
I 0.658 0.981 0.392
I 0.343 0.026 0.626
I 0.307 0.866 0.928
I 0.719 0.118 0.099
I 0.956 0.920 0.660
I 0.029 0.074 0.350
I 0.381 0.183 0.338
I 0.610 0.806 0.683
I 0.670 0.970 0.881
I 0.329 0.029 0.129
Sc has 6 I at 2.66–3.17 Å; Sn has 4 or 6 I at 2.77–3.38 Å.

The lowest states of the two searches for ScSn3I9, in the potential:
group  atoms  Å³/atom  meV/atom
P1        26    39.56       0.0
C2        26    39.36       0.1
C2        26    39.55       0.8
C2/m      26    39.38       2.4
Cm        26    39.18       2.5
C2/m      26    39.62       3.0
P-1       26    38.26       4.7
C2/m      26    39.74       5.3
Cm        26    39.68       5.8
P1        26    38.11       6.7
P1        26    38.65       8.1
P1        26    38.86       9.8

The lowest of them:
P1; a 8.514, b 11.397, c 11.419, α 70.7, β 81.5, γ 81.5
Sc 0.327 0.338 0.329
Sc 0.649 0.662 0.677
Sn 0.972 0.015 0.003
Sn 0.983 0.674 0.332
Sn 0.317 0.004 0.674
Sn 0.331 0.662 0.004
Sn 0.964 0.333 0.684
Sn 0.651 0.020 0.320
I 0.088 0.172 0.483
I 0.390 0.182 0.173
I 0.080 0.481 0.172
I 0.597 0.824 0.831
I 0.894 0.820 0.521
I 0.889 0.515 0.831
I 0.563 0.494 0.183
I 0.247 0.495 0.488
I 0.567 0.198 0.488
I 0.703 0.511 0.516
I 0.411 0.510 0.827
I 0.408 0.817 0.521
I 0.240 0.184 0.844
I 0.897 0.182 0.167
I 0.236 0.840 0.188
I 0.067 0.838 0.824
I 0.715 0.836 0.161
I 0.719 0.167 0.834
Sc has 6 I at 2.85–2.94 Å; Sn has 6 I at 2.96–3.38 Å.

The lowest states of the two searches for ScSn4I11, in the potential:
group  atoms  Å³/atom  meV/atom
P1        32    38.01       0.0
P1        32    38.36       1.2
P1        32    38.15       2.1
P1        32    38.06       2.3
P1        32    38.21       2.7
P1        32    38.42       3.7
P-1       32    36.88       8.1
P1        32    37.16       8.7
P-1       48    36.80      10.0
P1        32    37.21      10.1
P1        32    37.61      11.5
P1        48    36.60      12.2

The lowest of them:
P1; a 7.281, b 8.777, c 20.180, α 96.2, β 93.4, γ 107.6
Sc 0.577 0.458 0.775
Sc 0.902 0.631 0.161
Sn 0.037 0.472 0.389
Sn 0.757 0.801 0.968
Sn 0.012 0.769 0.600
Sn 0.911 0.134 0.164
Sn 0.033 0.972 0.390
Sn 0.577 0.956 0.775
Sn 0.743 0.293 0.970
Sn 0.014 0.270 0.602
I 0.175 0.480 0.203
I 0.296 0.610 0.736
I 0.249 0.562 0.535
I 0.871 0.768 0.813
I 0.327 0.289 0.372
I 0.778 0.676 0.474
I 0.440 0.949 0.929
I 0.608 0.317 0.112
I 0.745 0.627 0.283
I 0.054 0.141 0.002
I 0.689 0.448 0.642
I 0.181 0.940 0.199
I 0.290 0.145 0.741
I 0.247 0.063 0.537
I 0.864 0.313 0.817
I 0.330 0.795 0.376
I 0.781 0.183 0.475
I 0.443 0.464 0.908
I 0.615 0.773 0.107
I 0.744 0.122 0.289
I 0.051 0.627 0.027
I 0.693 0.949 0.634
Sc has 6 I at 2.77–2.96 Å; Sn has 5 to 7 I at 2.86–3.58 Å.

The lowest states of the two searches for ScSnI4, in the potential:
group  atoms  Å³/atom  meV/atom
P1        24    37.31       0.0
P1        24    37.04       0.0
P1        24    37.76       3.4
P1        24    38.03      10.4
P1        24    36.98      11.7
P1        24    37.02      11.8
P-1       24    37.70      35.2
P-1       24    37.70      35.2
P-1       24    38.60      39.1
P-1       24    38.01      44.1
P-1       24    38.01      44.2
P-1       24    39.57      44.9

The lowest of them:
P1; a 7.039, b 7.722, c 18.232, α 79.2, β 86.2, γ 66.9
Sc 0.627 0.359 0.789
Sc 0.089 0.390 0.905
Sc 0.492 0.462 0.238
Sc 0.023 0.438 0.125
Sn 0.510 0.058 0.623
Sn 0.547 0.398 0.531
Sn 0.696 0.657 0.427
Sn 0.149 0.473 0.460
I 0.258 0.054 0.490
I 0.322 0.623 0.874
I 0.379 0.599 0.660
I 0.796 0.648 0.991
I 0.391 0.124 0.822
I 0.894 0.114 0.697
I 0.865 0.147 0.922
I 0.848 0.604 0.773
I 0.719 0.704 0.207
I 0.853 0.788 0.551
I 0.199 0.731 0.321
I 0.261 0.225 0.258
I 0.250 0.677 0.105
I 0.792 0.201 0.154
I 0.315 0.177 0.039
I 0.717 0.252 0.371
Sc has 6 I at 2.81–2.91 Å; Sn has 2 or 3 I at 2.92–3.41 Å.

The lowest states of the two searches for ScSnI6, in the potential:
group  atoms  Å³/atom  meV/atom
P312      16    38.38       0.0
P312      16    38.37       0.0
P-1       32    38.58       0.5
P1        32    38.57       0.7
P1        16    38.49       1.6
P1        16    38.55       1.7
P1        16    38.54       1.8
P1        16    38.56       1.8
C2        16    38.52       2.6
P1        32    38.77       2.8
C2        32    38.53       2.9
P1        16    38.62       3.3

The lowest of them:
P312; a 7.255, b 7.255, c 13.473, α 90.0, β 90.0, γ 120.0
Sc 1c 0.333 0.667 0.000
Sc 1a 0.000 0.000 0.000
Sn 1d 0.333 0.667 0.500
Sn 1f 0.667 0.333 0.500
I 6l 0.019 0.686 0.877
I 6l 0.344 0.316 0.371
Sc has 6 I at 2.88 Å; Sn has 6 I at 2.87–3.11 Å.

The lowest states of the two searches for ScSnI7, in the potential:
group  atoms  Å³/atom  meV/atom
P1        18    43.16       0.0
P1        18    43.17       0.0
P1        18    43.19       0.3
P1        18    43.19       0.3
R3        18    43.09       0.4
P1        18    43.26       0.4
P1        18    43.27       0.4
P1        18    43.16       1.2
P1        18    43.28       1.3
P1        18    43.33       1.3
P1        18    43.37       1.5
P-3       18    41.57       4.5

The lowest of them:
P1; a 7.222, b 7.224, c 17.353, α 93.9, β 94.0, γ 120.0
Sc 0.908 0.158 0.121
Sc 0.574 0.491 0.121
Sn 0.357 0.938 0.472
Sn 0.786 0.707 0.768
I 0.924 0.856 0.216
I 0.804 0.072 0.820
I 0.559 0.793 0.024
I 0.685 0.922 0.417
I 0.622 0.205 0.217
I 0.411 0.990 0.626
I 0.148 0.725 0.825
I 0.337 0.265 0.418
I 0.209 0.143 0.024
I 0.994 0.574 0.418
I 0.743 0.654 0.613
I 0.858 0.442 0.024
I 0.453 0.378 0.819
I 0.273 0.507 0.217
Sc has 6 I at 2.87–2.88 Å; Sn has 4 I at 2.65–2.67 Å.

The lowest of them:
P1; a 7.105, b 18.824, c 20.307, α 105.4, β 94.5, γ 100.9
Sc 0.453 0.043 0.826
Sc 0.920 0.817 0.177
Sc 0.473 0.930 0.176
Sc 0.008 0.154 0.827
Sc 0.787 0.709 0.826
Sc 0.258 0.488 0.180
Sc 0.813 0.598 0.182
Sc 0.343 0.820 0.825
Sc 0.126 0.376 0.829
Sc 0.588 0.152 0.176
Sc 0.145 0.264 0.175
Sc 0.680 0.488 0.828
Sn 0.493 0.078 0.468
Sn 0.273 0.270 0.430
Sn 0.833 0.434 0.427
Sn 0.107 0.977 0.431
Sn 0.755 0.216 0.557
Sn 0.886 0.297 0.459
I 0.655 0.014 0.091
I 0.112 0.899 0.091
I 0.560 0.795 0.092
I 0.814 0.073 0.913
I 0.942 0.292 0.914
I 0.369 0.177 0.912
I 0.646 0.951 0.478
I 0.247 0.052 0.576
I 0.417 0.070 0.265
I 0.284 0.853 0.265
I 0.834 0.952 0.260
I 0.647 0.123 0.740
I 0.517 0.905 0.739
I 0.089 0.019 0.744
I 0.993 0.680 0.094
I 0.451 0.569 0.096
I 0.897 0.464 0.096
I 0.610 0.626 0.913
I 0.274 0.958 0.912
I 0.702 0.844 0.911
I 0.441 0.438 0.455
I 0.989 0.442 0.568
I 0.748 0.737 0.267
I 0.618 0.518 0.268
I 0.169 0.620 0.268
I 0.980 0.788 0.739
I 0.853 0.571 0.741
I 0.429 0.686 0.739
I 0.327 0.351 0.092
I 0.781 0.234 0.091
I 0.228 0.129 0.091
I 0.488 0.407 0.914
I 0.151 0.740 0.911
I 0.040 0.512 0.914
I 0.979 0.113 0.425
I 0.403 0.283 0.573
I 0.080 0.400 0.264
I 0.953 0.184 0.261
I 0.504 0.287 0.262
I 0.319 0.456 0.742
I 0.184 0.238 0.741
I 0.769 0.355 0.743
Sc has 6 I at 2.84–2.89 Å; Sn has 1 to 3 I at 2.85–3.54 Å.
